# The study of a defect in HSE06 for S7: PoGeO3

Its other runs
| Program | Run | Functional | Cutoff or basis | Atoms | k-mesh | Charge | Energy (eV) | Levels round the gap (eV) |
| --- | --- | --- | --- | --- | --- | --- | --- | --- |
| VASP | supercell | pbesol | 300 eV | 80 | one point |  | −484.41178 | 5.541 5.653 6.518 7.122 |
| VASP | supercell | pbesol | 300 eV | 79 | one point | +2 | −487.32638 | 5.520 5.661 6.380 7.010 |
| VASP | supercell | pbesol | 300 eV | 79 | one point | +2 | −487.36884 | 5.504 5.639 6.337 6.909 |
| VASP | supercell | pbesol | 300 eV | 79 | one point | +2 | −488.44407 | 5.518 5.632 6.313 6.831 |
| VASP | supercell | pbesol | 300 eV | 79 | one point |  | −476.12831 | 5.537 5.764 6.603 7.024 |
| VASP | supercell | pbesol | 300 eV | 79 | one point |  | −476.12953 | 5.521 5.676 6.570 7.011 |
| VASP | supercell | pbesol | 300 eV | 79 | one point |  | −476.12839 | 5.520 5.669 6.568 7.010 |
| VASP | supercell | pbesol | 300 eV | 79 | one point | +1 | −482.20276 | 5.587 6.143 6.736 7.050; 5.496 5.606 6.267 6.819 |
| VASP | supercell | pbesol | 300 eV | 79 | one point | +1 | −482.20091 | 5.585 6.126 6.732 7.051; 5.495 5.605 6.257 6.813 |
| VASP | supercell | pbesol | 300 eV | 79 | one point | +1 | −482.20269 | 5.587 6.147 6.737 7.051; 5.497 5.607 6.271 6.820 |
| VASP | supercell | r2scan+rvv10 | 420 eV | 80 | one point |  | −1551.14921 | 5.072 5.226 6.302 6.901 |
| VASP | supercell | r2scan+rvv10 | 420 eV | 79 | one point | +2 | −1553.84482 | 5.072 5.222 6.117 6.620 |
| VASP | supercell | r2scan+rvv10 | 420 eV | 79 | one point |  | −1541.84269 | 5.121 5.401 6.366 6.796 |
| VASP | supercell | r2scan+rvv10 | 420 eV | 79 | one point | +1 | −1547.83679 | 5.171 5.871 6.508 6.808; 5.045 5.200 6.116 6.636 |
| VASP | supercell | hse06 | 420 eV | 79 | one point | +2 | −579.40756 | 4.742 4.905 6.256 6.781 |
| VASP | supercell | hse06 | 420 eV | 80 | one point |  | −577.52377 | 4.726 4.897 6.415 7.045 |
| VASP | supercell | hse06 | 420 eV | 79 | one point | +1 | −573.34606 | 4.849 5.734 6.630 6.944; 4.709 4.880 6.245 6.785 |
| VASP | supercell | hse06 | 420 eV | 79 | one point |  | −567.16699 | 4.800 5.191 6.481 6.926 |
